# Phonons of CsGaH4 in DFT: Cs16ScGaFeCoH28

Calculated with VASP (r²SCAN+rVV10) and phonopy.

## The displacements

| Run | Atom | Displacement (Å) | Energy above the undisplaced cell (meV) | Restoring force over displacement (eV/Å²) | Electronic steps |
| --- | --- | --- | --- | --- | --- |
| 1 | H 1 | 0.0000 0.0165 0.0112 | 0.44 | 1.650 | 10 |
| 2 | H 1 | 0.0157 0.0000 −0.0124 | 1.32 | 5.928 | 14 |
| 3 | H 17 | 0.0000 0.0165 0.0112 | 0.88 | 3.787 | 13 |
| 4 | H 17 | 0.0157 0.0000 −0.0124 | 2.27 | 10.645 | 13 |
| 5 | H 33 | 0.0157 0.0000 −0.0124 | 0.59 | 2.059 | 14 |
| 6 | H 33 | −0.0157 0.0000 −0.0124 | 0.97 | 4.273 | 14 |
| 7 | H 33 | 0.0000 0.0165 0.0112 | 0.75 | 3.047 | 14 |
| 8 | Ga 65 | 0.0000 0.0165 0.0112 | 3.76 | 17.054 | 11 |
| 9 | Ga 65 | 0.0157 0.0000 −0.0124 | 3.42 | 18.797 | 13 |
| 10 | Cs 81 | 0.0000 0.0165 0.0112 | 0.50 | 1.623 | 10 |
| 11 | Cs 81 | 0.0157 0.0000 −0.0124 | 0.51 | 2.079 | 13 |
| 12 | H 1 | 0.0000 −0.0165 −0.0112 | 0.61 | 1.653 | 13 |
| 13 | H 1 | −0.0157 0.0000 0.0124 | 1.04 | 5.756 | 14 |
| 14 | H 17 | 0.0000 −0.0165 −0.0112 | 1.02 | 3.799 | 11 |
| 15 | H 17 | −0.0157 0.0000 0.0124 | 2.18 | 11.512 | 13 |
| 16 | H 33 | −0.0157 0.0000 0.0124 | 0.60 | 2.022 | 11 |
| 17 | H 33 | 0.0157 0.0000 0.0124 | 1.09 | 4.282 | 13 |
| 18 | H 33 | 0.0000 −0.0165 −0.0112 | 0.81 | 2.997 | 14 |
| 19 | Ga 65 | 0.0000 −0.0165 −0.0112 | 3.31 | 16.520 | 10 |
| 20 | Ga 65 | −0.0157 0.0000 0.0124 | 3.84 | 17.373 | 10 |
| 21 | Cs 81 | 0.0000 −0.0165 −0.0112 | 0.54 | 1.641 | 13 |
| 22 | Cs 81 | −0.0157 0.0000 0.0124 | 0.35 | 2.085 | 13 |

## The run that the report quotes

```
DAV:   7    -0.840900336573E+03   -0.42744E-03   -0.32356E-04  1072   0.656E-02    0.399E-01
DAV:   8    -0.840900156964E+03    0.17961E-03   -0.56271E-05   896   0.223E-02    0.181E-01
DAV:   9    -0.840900021814E+03    0.13515E-03   -0.84242E-06   616   0.148E-02    0.915E-03
DAV:  10    -0.840900007671E+03    0.14143E-04   -0.15135E-06   552   0.616E-03    0.205E-02
DAV:  11    -0.840900013592E+03   -0.59211E-05   -0.72215E-07   560   0.404E-03    0.124E-02
DAV:  12    -0.840900019787E+03   -0.61953E-05   -0.37217E-07   536   0.384E-03    0.549E-03
DAV:  13    -0.840900020276E+03   -0.48903E-06   -0.33444E-07   512   0.192E-03
   1 F= -.84090002E+03 E0= -.84090002E+03  d E =-.192893E-21
```

```
  FREE ENERGIE OF THE ION-ELECTRON SYSTEM (eV)
  ---------------------------------------------------
  free  energy   TOTEN  =      -840.90002028 eV

  energy  without entropy=     -840.90002028  energy(sigma->0) =     -840.90002028
 POSITION                                       TOTAL-FORCE (eV/Angst)
 -----------------------------------------------------------------------------------
     -6.14432      1.43559     -6.49104         0.130060      0.000000      0.013277
      3.72614      7.17793      1.31797        -0.001963      0.000187      0.008015
      3.72614      1.43559     -6.49104        -0.002157      0.000000      0.008338
      3.72614      7.17793     -6.49104        -0.001963     -0.000187      0.008015
     -1.20909      1.43559     -5.22248        -0.003813      0.000000     -0.009213
     -1.20909      7.17793     -5.22248        -0.002325     -0.000220     -0.008211
     -1.20909      1.43559    -13.03149        -0.003947      0.000000     -0.007496
     -1.20909      7.17793      2.58653        -0.002325      0.000220     -0.008211
     -3.72614      4.30676     -1.31797         0.002247      0.000221     -0.007964
     -3.72614     10.04910     -1.31797         0.003229      0.001334     -0.007545
     -3.72614      4.30676     -9.12699         0.003229     -0.001334     -0.007545
      6.14432     10.04910     -1.31797         0.002247     -0.000221     -0.007964
      1.20909      4.30676    -10.39554         0.001412     -0.000185      0.008547
      1.20909     10.04910      5.22248         0.002268     -0.000152      0.007961
      1.20909      4.30676     -2.58653         0.002268      0.000152      0.007961
      1.20909     10.04910     -2.58653         0.001412      0.000185      0.008547
     -3.70950      1.43559     -7.52508         0.117455      0.000000     -0.163977
     -3.70950      7.17793     -7.52508        -0.001804     -0.000066      0.004960
      6.16096      1.43559     -7.52508        -0.002196      0.000000      0.005577
     -3.70950      7.17793      0.28393        -0.001804      0.000066      0.004960
      1.22573      1.43559    -11.99745        -0.003158      0.000000     -0.004847
      1.22573      7.17793      3.62058        -0.002141      0.000183     -0.005241
      1.22573      1.43559     -4.18843        -0.002778      0.000000     -0.006061
      1.22573      7.17793     -4.18843        -0.002141     -0.000183     -0.005241
      3.70950      4.30676     -8.09294         0.001870      0.000117     -0.004852
     -6.16096     10.04910     -0.28393         0.003241     -0.000298     -0.006500
      3.70950      4.30676     -0.28393         0.003241      0.000298     -0.006500
      3.70950     10.04910     -0.28393         0.001870     -0.000117     -0.004852
     -1.22573      4.30676     -3.62058         0.002037      0.000076      0.004810
     -1.22573     10.04910     -3.62058         0.001738      0.000253      0.005463
     -1.22573      4.30676    -11.42959         0.001738     -0.000253      0.005463
     -1.22573     10.04910      4.18843         0.002037     -0.000076      0.004810
     -5.63687      5.59373     -2.47632        -0.001689      0.004138     -0.002478
     -5.63687     11.33607     -2.47632        -0.000867      0.004287     -0.002617
      4.23359      5.59373     -2.47632        -0.000767      0.002991     -0.002557
      4.23359     11.33607     -2.47632        -0.001613      0.003276     -0.002088
     -0.70164      3.01978     -1.42819        -0.001756     -0.003488      0.002455
     -0.70164      8.76212     -1.42819        -0.002022     -0.003556      0.002876
     -0.70164      3.01978     -9.23720        -0.002530     -0.004647      0.003335
      9.16882      8.76212     -1.42819        -0.001762     -0.004025      0.002575
     -4.23359      2.72256     -5.33270         0.014343     -0.020121     -0.028718
     -4.23359      8.46490     -5.33270         0.001840      0.004014      0.002677
      5.63687      2.72256     -5.33270         0.001853      0.003884      0.003141
      5.63687      8.46490     -5.33270         0.002060      0.003532      0.002468
      0.70164      0.14861    -14.18983         0.000704     -0.003929     -0.002530
      0.70164      5.89095      1.42819         0.001579     -0.003449     -0.002697
      0.70164      0.14861     -6.38082         0.001270     -0.003776     -0.002799
      0.70164      5.89095     -6.38082         0.001700     -0.004153     -0.002811
     -4.23359      0.14861     -5.33270         0.014343      0.020121     -0.028718
     -4.23359      5.89095     -5.33270         0.002060     -0.003532      0.002468
      5.63687      0.14861     -5.33270         0.001853     -0.003884      0.003141
      5.63687      5.89095     -5.33270         0.001840     -0.004014      0.002677
     -9.16882      2.72256     -6.38082         0.000704      0.003929     -0.002530
      0.70164      8.46490      1.42819         0.001700      0.004153     -0.002811
      0.70164      2.72256     -6.38082         0.001270      0.003776     -0.002799
      0.70164      8.46490     -6.38082         0.001579      0.003449     -0.002697
     -5.63687      3.01978     -2.47632        -0.001613     -0.003276     -0.002088
     -5.63687      8.76212     -2.47632        -0.000767     -0.002991     -0.002557
      4.23359      3.01978     -2.47632        -0.000867     -0.004287     -0.002617
      4.23359      8.76212     -2.47632        -0.001689     -0.004138     -0.002478
     -0.70164      5.59373     -1.42819        -0.001762      0.004025      0.002575
     -0.70164     11.33607     -1.42819        -0.002530      0.004647      0.003335
     -0.70164      5.59373     -9.23720        -0.002022      0.003556      0.002876
     -0.70164     11.33607      6.38082        -0.001756      0.003488      0.002455
     -4.56838      1.43559     -6.21637        -0.286678      0.000000      0.219176
     -4.58407      7.17793     -6.20396         0.004837     -0.000366     -0.017709
      5.28639      1.43559     -6.20396         0.005286      0.000000     -0.018739
      5.28639      7.17793     -6.20396         0.004837      0.000366     -0.017709
      0.35116      1.43559    -13.31857         0.008178      0.000000      0.017194
      0.35116      7.17793      2.29946         0.005397     -0.000497      0.017875
      0.35116      1.43559     -5.50955         0.007530      0.000000      0.018106
      0.35116      7.17793     -5.50955         0.005397      0.000497      0.017875
     -5.28639      4.30676     -1.60505        -0.005016     -0.000707      0.017133
     -5.28639     10.04910     -1.60505        -0.008475     -0.001729      0.018283
      4.58407      4.30676     -1.60505        -0.008475      0.001729      0.018283
      4.58407     10.04910     -1.60505        -0.005016      0.000707      0.017133
     -0.35116      4.30676     -2.29946        -0.005095     -0.000443     -0.017584
     -0.35116     10.04910     -2.29946        -0.004050     -0.001031     -0.018919
     -0.35116      4.30676    -10.10847        -0.004050      0.001031     -0.018919
     -0.35116     10.04910      5.50955        -0.005095      0.000443     -0.017584
      1.97410      1.43559     -8.97939        -0.001776      0.000000      0.001912
      1.97410      7.17793     -8.97939        -0.002671      0.000010      0.002909
      1.97410      1.43559     -1.17038        -0.003451      0.000000      0.005172
      1.97410      7.17793     -1.17038        -0.002671     -0.000010      0.002909
     -2.96113      1.43559     -2.73413        -0.005234      0.000000     -0.005018
     -2.96113      7.17793     -2.73413        -0.002699     -0.000641     -0.003092
     -2.96113      1.43559    -10.54314        -0.001523      0.000000     -0.007296
      6.90933      7.17793     -2.73413        -0.002699      0.000641     -0.003092
     -1.97410      4.30676     -6.63864         0.007188      0.006889     -0.001732
     -1.97410     10.04910     -6.63864         0.003122      0.000225     -0.003187
     -1.97410      4.30676      1.17038         0.003122     -0.000225     -0.003187
     -1.97410     10.04910      1.17038         0.007188     -0.006889     -0.001732
     -6.90933      4.30676     -5.07488         0.006666     -0.007014      0.000663
      2.96113     10.04910      2.73413         0.002748     -0.000251      0.002633
      2.96113      4.30676     -5.07488         0.002748      0.000251      0.002633
      2.96113     10.04910     -5.07488         0.006666      0.007014      0.000663
 -----------------------------------------------------------------------------------
    total drift:                               -0.002685      0.000064      0.004036
```

## Frequencies at the wave vectors that the supercell holds, in THz

(0.250, 0.500, 0.500): 0.89 0.89 0.92 0.92 1.31 1.31 1.34 1.34 1.74 1.74 1.82 1.82 2.22 2.22 2.33 2.33 2.36 2.36 2.42 2.42 2.59 2.59 2.62 2.62 8.38 8.38 8.73 8.73 9.11 9.11 9.42 9.42 10.24 10.24 10.69 10.69 21.64 21.64 21.64 21.64 22.47 22.47 22.63 22.63 23.36 23.36 23.97 23.97 24.48 24.48 24.59 24.59 25.00 25.00 25.09 25.09 52.90 52.90 53.23 53.23 53.68 53.68 53.75 53.75 54.47 54.47 54.85 54.85 55.37 55.37 55.51 55.51

(0.500, 0.000, 0.000): 0.95 0.95 0.98 0.98 1.24 1.24 1.31 1.31 1.40 1.40 1.77 1.77 1.94 1.94 2.39 2.39 2.47 2.47 2.58 2.58 2.61 2.61 2.67 2.67 7.87 7.87 8.70 8.70 9.60 9.60 9.73 9.73 10.24 10.24 10.64 10.64 21.76 21.76 21.83 21.83 22.53 22.53 22.90 22.90 23.29 23.29 23.51 23.51 24.48 24.48 24.49 24.49 24.91 24.91 25.17 25.17 53.28 53.28 53.30 53.30 53.46 53.46 53.84 53.84 54.32 54.32 54.86 54.86 55.30 55.30 55.43 55.43

Further known sources of error: the electrons' incomplete convergence; the phonons' missing dipole–dipole term.
